# The filling of voids for S514: SrCuHg3Au2I12

Its self-consistent runs, the preliminary ones and those for corrections included. Energies and band edges depend on the cutoff and k-points, and different programs and functionals share no zero
| Program | Functional | Cutoff (eV) | Cell | Å³/atom | k-points | Energy (eV) | Pressure (GPa) | Largest force (eV/Å) |
| --- | --- | --- | --- | --- | --- | --- | --- | --- |
| VASP | r2scan+rvv10 (spin) | 500 | Sr1Cu1Hg3Au2I12 | 37.543 | 7 | −576.03071 |  | 0.0302 |
| VASP | r2scan+rvv10 | 600 | Sr1Cu1Hg3Au2I12 | 37.511 | 8 | −576.08653 | −0.001 | 0.0090 |
| VASP | r2scan+rvv10 (spin) | 500 | Sr1Cu1Hg3Au3I12 | 38.368 | 6 | −625.03705 |  | 0.5415 |
| VASP | r2scan+rvv10 | 600 | Sr1Cu1Hg3Au3I12 | 37.740 | 6 | −625.29298 | 0.040 | 0.0237 |
| VASP | r2scan+rvv10 | 600 | Sr1Cu1Hg3Au3I12 | 37.740 | 36 | −625.33348 | 0.016 | 0.0256 |
| VASP | r2scan+rvv10 (spin) | 500 | Sr1Cu1Hg3Au3I12 | 38.196 | 6 | −625.00225 |  | 1.1487 |
| VASP | r2scan+rvv10 | 600 | Sr1Cu1Hg3Au3I12 | 37.377 | 6 | −625.33390 | 0.063 | 0.0363 |
| VASP | r2scan+rvv10 | 600 | Sr1Cu1Hg3Au3I12 | 37.416 | 7 | −625.34931 | 0.001 | 0.0167 |
| VASP | r2scan+rvv10 (spin) | 500 | Sr1Cu1Hg3Au3I12 | 37.416 | 7 | −625.29674 |  | 0.0153 |
| VASP | r2scan+rvv10 | 600 | Sr1Cu1Hg3Au3I12 | 37.522 | 7 | −625.34969 | −0.025 | 0.0066 |
| VASP | r2scan+rvv10 | 600 | Sr1Cu1Hg3Au3I12 | 37.553 | 16 | −625.37886 | −0.000 | 0.0048 |
| VASP | r2scan+rvv10 (spin) | 500 | Au4I4 | 33.309 | 6 | −295.33720 |  | 0.1507 |
| VASP | r2scan+rvv10 | 600 | Au4I4 | 32.507 | 6 | −295.34032 | 0.026 | 0.0066 |
| VASP | r2scan+rvv10 | 600 | Au4I4 | 32.507 | 18 | −295.38504 | −0.119 | 0.0172 |
| VASP | r2scan+rvv10 (spin) | 500 | Cu3I4 | 29.843 | 4 | −130.52429 |  | 0.0013 |
| VASP | r2scan+rvv10 | 600 | Cu3I4 | 29.058 | 8 | −130.57113 | −0.020 | 0.0065 |
| VASP | r2scan+rvv10 (spin) | 500 | Cu3I4 | 29.058 | 10 | −130.52434 |  | 0.0029 |
| VASP | r2scan+rvv10 | 500 | Cu3I4 | 29.058 | 10 | −130.52428 |  | 0.0025 |
| VASP | r2scan+rvv10 (spin) | 500 | Cu3I4 | 29.058 | 18 | −130.52384 |  | 0.0033 |
| VASP | r2scan+rvv10 (spin) | 500 | Cu6I8 | 29.058 | 13 | −261.07778 |  | 0.0092 |
| VASP | r2scan+rvv10 | 500 | Cu3I4 | 29.058 | 14 | −130.53471 |  | 0.0089 |
| VASP | r2scan+rvv10 | 600 | Cu3I4 | 29.058 | 19 | −130.52754 | 0.071 | 0.0033 |
| VASP | r2scan+rvv10 (spin) | 500 | Hg2I4 | 42.155 | 9 | −196.68224 |  | 0.0675 |
| VASP | r2scan+rvv10 | 600 | Hg2I4 | 40.215 | 7 | −196.70059 | 0.029 | 0.0089 |
| VASP | r2scan+rvv10 | 600 | Hg2I4 | 40.231 | 7 | −196.70063 | 0.001 | 0.0014 |
| VASP | r2scan+rvv10 | 600 | Hg2I4 | 40.231 | 26 | −196.73687 | −0.087 | 0.0207 |
| VASP | r2scan+rvv10 (spin) | 500 | Sr4I8 | 43.413 | 6 | −296.23889 |  | 0.0494 |
| VASP | r2scan+rvv10 | 600 | Sr4I8 | 42.576 | 5 | −296.23438 | −0.005 | 0.0043 |
| VASP | r2scan+rvv10 | 600 | Sr4I8 | 42.576 | 15 | −296.26948 | −0.051 | 0.0083 |
| VASP | r2scan+rvv10 | 600 | Sr1Cu1Hg3Au3I12 | 37.553 | 10 | −625.37532 | −0.030 | 0.0092 |
